# The study of a defect in HSE06 for S57: K12Mg4Zn3Sn5F36

Its self-consistent runs, the preliminary ones and those for corrections included. Energies and band edges depend on the cutoff and k-points, and different programs and functionals share no zero. A gap that is reported also takes in k-points off these meshes
| Program | Functional | Cutoff (eV) | Cell | Å³/atom | k-points | Energy (eV) | Band edges on its mesh (eV) | Pressure (GPa) | Largest force (eV/Å) |
| --- | --- | --- | --- | --- | --- | --- | --- | --- | --- |
| Our DFT code | r2scan+rvv10 | 500 | K12Mg4Zn3Sn5F36 | 14.507 | 7 | −95576.10007 | 4.8708 8.9529 | 0.003 | 0.1069 |
| Our DFT code | r2scan+rvv10 | 500 | K12Mg4Zn3Sn5F36 | 14.534 | 7 | −95576.10667 | 4.8780 8.9600 | 0.008 | 0.0085 |
| Our DFT code | r2scan+rvv10 | 500 | K12Mg4Zn3Sn5F36 | 14.534 | 31 | −95576.10666 | 4.8799 8.9153 | 0.008 | 0.0085 |
| Our DFT code | r2scan (the frozen core as stored) | 500 | K12Mg4Zn3Sn5F36 | 14.534 | 7 | −95611.55738 | 4.8888 9.0302 | 1.074 | 0.0146 |
| Our DFT code | r2scan (the frozen core as stored) | 500 | K12Mg4Zn3Sn5F36 | 14.534 | 31 | −95611.55737 | 4.8909 8.9865 | 1.074 | 0.0146 |
| Our DFT code | r2scan (the frozen core as stored) | 500 | K12Mg4Zn3Sn5F36 | 14.534 | 31 | −95611.55737 | 4.8909 8.9865 |  |  |
| Our DFT code | hse06 (the frozen core as stored) | 500 | K12Mg4Zn3Sn5F36 | 14.534 | 4 | −95418.23171 | 4.4372 9.2930 |  |  |
| Our DFT code | r2scan (the frozen core as stored) | 500 | K12Mg4Zn3Sn5F36 | 14.534 | 14 | −95611.55756 | 4.8899 8.9872 | 1.074 | 0.0146 |
| VASP | r2scan | 420 | K12Mg4Zn3Sn5F36 | 14.534 | 14 | −529.40642 |  | −2.505 | 0.1749 |
| VASP | r2scan+rvv10 | 420 | K12Mg4Zn3Sn5F36 | 14.534 | 14 | −514.34789 |  | −3.535 | 0.1914 |
| Our DFT code | r2scan | 500 | K12Mg4Zn3Sn5F36 | 14.534 | 7 | −95611.56132 | 4.8922 9.0320 | 1.079 | 0.0172 |
| Our DFT code | r2scan | 500 | K12Mg4Zn3Sn5F36 | 14.534 | 31 | −95611.56131 | 4.8943 8.9884 | 1.079 | 0.0172 |
| Our DFT code | r2scan | 500 | K12Mg4Zn3Sn5F36 | 14.534 | 7 | −95611.56132 | 4.8922 9.0320 |  |  |

Its other runs
| Program | Run | Functional | Cutoff or basis | Atoms | k-mesh | Charge | Energy (eV) | Levels round the gap (eV) |
| --- | --- | --- | --- | --- | --- | --- | --- | --- |
| VASP | supercell | pbesol | 300 eV | 120 | one point |  | −562.31628 | −0.368 −0.319 3.246 3.375 |
| VASP | supercell | pbesol | 300 eV | 119 | one point | +1 | −557.60979 | −0.405 −0.332 2.643 3.226 |
| VASP | supercell | pbesol | 300 eV | 119 | one point | +1 | −557.04372 | −0.374 −0.286 2.816 3.216 |
| VASP | supercell | pbesol | 300 eV | 119 | one point | +1 | −556.69523 | −0.450 −0.354 3.179 3.324 |
| VASP | supercell | pbesol | 300 eV | 119 | one point | -1 | −552.76162 | −0.421 2.203 3.018 3.170 |
| VASP | supercell | pbesol | 300 eV | 119 | one point | -3 | −548.02546 | 1.285 2.113 2.989 3.189 |
| VASP | supercell | pbesol | 300 eV | 119 | one point | -2 | −550.07572 | 1.895 2.349 3.013 3.200; −0.487 2.029 2.818 3.096 |
| VASP | supercell | pbesol | 300 eV | 119 | one point | -2 | −550.46299 | 1.350 1.918 3.117 3.328; −0.424 1.351 2.811 3.183 |
| VASP | supercell | pbesol | 300 eV | 119 | one point | -2 | −550.07245 | 1.879 2.350 2.978 3.203; −0.488 2.017 2.823 3.078 |
| VASP | supercell | pbesol | 300 eV | 119 | one point |  | −555.30194 | −0.380 2.078 3.155 3.273; −0.434 −0.373 2.934 3.188 |
| VASP | supercell | pbesol | 300 eV | 119 | one point |  | −555.30130 | −0.383 2.042 3.145 3.265; −0.434 −0.378 2.906 3.183 |
| VASP | supercell | pbesol | 300 eV | 119 | one point |  | −555.30034 | −0.373 2.072 3.153 3.276; −0.428 −0.367 2.929 3.187 |
| VASP | supercell | r2scan+rvv10 | 420 eV | 120 | one point |  | −1028.67969 | −0.330 −0.319 3.738 3.834 |
| VASP | supercell | r2scan+rvv10 | 420 eV | 119 | one point | +1 | −1022.90662 | −0.357 −0.325 2.977 3.751 |
| VASP | supercell | r2scan+rvv10 | 420 eV | 119 | one point | -1 | −1017.70581 | −0.383 2.305 3.440 3.566 |
| VASP | supercell | r2scan+rvv10 | 420 eV | 119 | one point | -3 | −1012.38798 | 1.478 2.203 3.418 3.600 |
| VASP | supercell | r2scan+rvv10 | 420 eV | 119 | one point | -2 | −1015.06144 | 1.533 1.816 3.598 3.771; −0.409 1.534 3.217 3.661 |
| VASP | supercell | r2scan+rvv10 | 420 eV | 119 | one point |  | −1020.50572 | −0.369 1.980 3.635 3.718; −0.437 −0.365 3.351 3.679 |
| VASP | supercell | pbesol | 300 eV | 120 | one point |  | −562.31423 | −0.371 −0.312 3.245 3.372 |
| VASP | supercell | hse06 | 420 eV | 119 | one point | +1 | −660.80280 | −0.784 −0.740 3.343 4.144 |
| VASP | supercell | hse06 | 420 eV | 120 | one point |  | −666.66811 | −0.761 −0.739 4.148 4.208 |
| VASP | supercell | hse06 | 420 eV | 119 | one point |  | −658.24973 | −0.791 1.742 3.963 4.047; −0.862 −0.786 3.588 4.045 |
| VASP | supercell | hse06 | 420 eV | 119 | one point | -1 | −655.41077 | −0.802 2.061 3.720 3.852 |
| VASP | supercell | hse06 | 420 eV | 119 | one point | -2 | −652.53415 | 1.338 1.567 3.903 4.022; −0.830 1.339 3.467 3.990 |
| VASP | supercell | hse06 | 420 eV | 119 | one point | -3 | −649.82247 | 1.278 1.960 3.685 3.873 |
